# Searches of neighbouring compositions: CsZnCuF4

DFT here is VASP in r²SCAN+rVV10. “The potential” is a learned interatomic potential.

CsCuF3, as DFT relaxed it:
C2/c; a 6.239, b 10.311, c 14.813, α 90.0, β 91.9, γ 90.0
Cs 8f 0.492 0.657 0.908
Cs 4e 0.500 0.021 0.250
Cu 8f 0.493 0.314 0.845
Cu 4b 0.500 0.000 0.500
F 8f 0.211 0.104 0.413
F 8f 0.498 0.842 0.422
F 8f 0.710 0.078 0.430
F 8f 0.717 0.238 0.732
F 4e 0.500 0.450 0.750
Cs has 12 F at 2.92–3.18 Å; Cu has 4 F at 1.87–1.99 Å.

The relaxation of CsCuF3 on the coarser k-mesh, printed by the script:
step   energy/eV  volume/Å³  force/(eV/Å)  pressure/GPa  cycles
   1  -342.97401    476.191        0.1986         0.549      22
   2  -342.95258    485.776        0.2253        -0.134      18
   3  -343.01643    477.862        0.0494        -0.174      13
   4  -343.01713    475.671        0.0126         0.188      12
   5  -343.01758    476.927        0.0047        -0.201      17
   6  -343.01752    476.256        0.0045          0.07      16

VASP's OSZICAR for CsCuF3, on the final 5×5×2 k-mesh:
       N       E                     dE             d eps       ncg     rms          rms(c)
DAV:   1     0.401520327249E+04    0.40152E+04   -0.12155E+05 11400   0.183E+03
DAV:   2     0.437268823103E+03   -0.35779E+04   -0.34356E+04 17898   0.789E+02
DAV:   3    -0.379386576593E+03   -0.81666E+03   -0.79150E+03 19400   0.325E+02
DAV:   4    -0.444215181154E+03   -0.64829E+02   -0.63491E+02 18224   0.138E+02
DAV:   5    -0.447232387253E+03   -0.30172E+01   -0.29825E+01 19272   0.254E+01
DAV:   6    -0.447393162676E+03   -0.16078E+00   -0.15998E+00 18008   0.638E+00    0.363E+01
DAV:   7    -0.347735308403E+03    0.99658E+02   -0.88870E+01 13856   0.518E+01    0.441E+01
DAV:   8    -0.346566660027E+03    0.11686E+01   -0.14307E+01 18296   0.173E+01    0.384E+01
DAV:   9    -0.343942355935E+03    0.26243E+01   -0.58201E+00 18128   0.157E+01    0.224E+01
DAV:  10    -0.343039242266E+03    0.90311E+00   -0.89989E+00 20624   0.197E+01    0.665E+00
DAV:  11    -0.343038882360E+03    0.35991E-03   -0.14588E+00 16072   0.825E+00    0.268E+00
DAV:  12    -0.343011633706E+03    0.27249E-01   -0.28381E-01 18000   0.374E+00    0.154E+00
DAV:  13    -0.343016835521E+03   -0.52018E-02   -0.33833E-02 16768   0.128E+00    0.731E-01
DAV:  14    -0.343017300579E+03   -0.46506E-03   -0.47456E-03 19096   0.649E-01    0.414E-01
DAV:  15    -0.343017993083E+03   -0.69250E-03   -0.23454E-03 19776   0.269E-01    0.244E-01
DAV:  16    -0.343018505142E+03   -0.51206E-03   -0.53192E-04 15776   0.205E-01    0.143E-01
DAV:  17    -0.343018446408E+03    0.58734E-04   -0.48956E-04 17184   0.170E-01    0.798E-02
DAV:  18    -0.343018470873E+03   -0.24465E-04   -0.64839E-05 13768   0.573E-02    0.382E-02
DAV:  19    -0.343018497881E+03   -0.27008E-04   -0.23598E-05  9624   0.400E-02    0.292E-02
DAV:  20    -0.343018516005E+03   -0.18124E-04   -0.51019E-06  7608   0.327E-02    0.187E-02
DAV:  21    -0.343018515910E+03    0.95530E-07   -0.39715E-06  7520   0.204E-02
   1 F= -.34301852E+03 E0= -.34301852E+03  d E =-.578222E-22  mag=     6.0000

Cs4ZnCu2F10, as DFT relaxed it:
P-1; a 7.691, b 8.332, c 10.035, α 102.0, β 94.1, γ 103.9
Cs 2i 0.344 0.411 0.126
Cs 2i 0.385 0.017 0.798
Cs 2i 0.157 0.086 0.377
Cs 2i 0.889 0.510 0.301
Zn 2i 0.639 0.245 0.557
Cu 2i 0.862 0.256 0.942
Cu 1a 0.000 0.000 0.000
Cu 1h 0.500 0.500 0.500
F 2i 0.662 0.297 0.022
F 2i 0.068 0.203 0.869
F 2i 0.761 0.991 0.919
F 2i 0.746 0.250 0.745
F 1c 0.000 0.500 0.000
F 2i 0.422 0.308 0.632
F 2i 0.981 0.188 0.136
F 2i 0.152 0.793 0.530
F 2i 0.263 0.482 0.415
F 1f 0.500 0.000 0.500
F 2i 0.474 0.698 0.627
Cs has 10 or 11 F at 2.94–3.44 Å; Zn has 6 F at 1.94–2.18 Å; Cu has 4 to 6 F at 1.86–2.28 Å.

The relaxation of Cs4ZnCu2F10 on the coarser k-mesh, printed by the script:
step   energy/eV  volume/Å³  force/(eV/Å)  pressure/GPa  cycles
   1  -413.54688    605.638        0.3417          0.03      20
   2  -413.52905    593.603        0.3336         0.827      15
   3  -413.61861    603.125        0.0797         0.043      16
   4  -413.62478    604.012        0.0362         0.059      16
   5  -413.62631    605.582        0.0321         -0.06      16

VASP's OSZICAR for Cs4ZnCu2F10, on the final 3×3×3 k-mesh:
       N       E                     dE             d eps       ncg     rms          rms(c)
DAV:   1     0.540328144610E+04    0.54033E+04   -0.12192E+05 11876   0.226E+03
DAV:   2     0.116846111648E+04   -0.42348E+04   -0.39565E+04 15600   0.896E+02
DAV:   3    -0.224330521372E+03   -0.13928E+04   -0.12957E+04 15368   0.428E+02
DAV:   4    -0.502544175681E+03   -0.27821E+03   -0.27169E+03 16624   0.239E+02
DAV:   5    -0.522932012292E+03   -0.20388E+02   -0.20106E+02 19024   0.822E+01
DAV:   6    -0.524331874581E+03   -0.13999E+01   -0.13886E+01 17992   0.172E+01    0.325E+01
DAV:   7    -0.419727274069E+03    0.10460E+03   -0.61009E+01 15672   0.536E+01    0.389E+01
DAV:   8    -0.417480017018E+03    0.22473E+01   -0.16871E+01 18192   0.186E+01    0.323E+01
DAV:   9    -0.414345558610E+03    0.31345E+01   -0.80223E+00 18272   0.184E+01    0.182E+01
DAV:  10    -0.413593213754E+03    0.75234E+00   -0.71472E+00 19312   0.186E+01    0.854E+00
DAV:  11    -0.413604589747E+03   -0.11376E-01   -0.10389E+00 16544   0.670E+00    0.362E+00
DAV:  12    -0.413613748693E+03   -0.91589E-02   -0.14148E-01 15960   0.324E+00    0.129E+00
DAV:  13    -0.413620583488E+03   -0.68348E-02   -0.32969E-02 17360   0.133E+00    0.877E-01
DAV:  14    -0.413622781882E+03   -0.21984E-02   -0.55526E-03 17728   0.797E-01    0.619E-01
DAV:  15    -0.413624578475E+03   -0.17966E-02   -0.45938E-03 18360   0.439E-01    0.313E-01
DAV:  16    -0.413624642596E+03   -0.64122E-04   -0.16828E-03 18752   0.362E-01    0.158E-01
DAV:  17    -0.413624632001E+03    0.10595E-04   -0.36397E-04 16760   0.112E-01    0.997E-02
DAV:  18    -0.413624688560E+03   -0.56559E-04   -0.28085E-04 14208   0.114E-01    0.582E-02
DAV:  19    -0.413624696777E+03   -0.82169E-05   -0.90138E-05  9664   0.780E-02
   1 F= -.41362470E+03 E0= -.41362470E+03  d E =-.226718E-20  mag=     4.0000

Cs2ZnCuF6, as DFT relaxed it:
P1; a 6.184, b 8.247, c 10.289, α 68.4, β 89.2, γ 88.9
Cs 0.005 0.003 0.997
Cs 0.000 0.566 0.786
Cs 0.507 0.928 0.711
Cs 0.507 0.494 0.503
Cs 0.490 0.068 0.289
Cs 0.994 0.430 0.215
Zn 0.488 0.498 0.004
Zn 0.498 0.743 0.123
Zn 0.990 0.753 0.378
Cu 0.992 0.999 0.497
Cu 0.018 0.245 0.614
Cu 0.506 0.253 0.885
F 0.797 0.258 0.737
F 0.292 0.235 0.763
F 0.506 0.001 0.000
F 0.498 0.512 0.800
F 0.768 0.787 0.511
F 0.200 0.817 0.516
F 0.282 0.699 0.987
F 0.009 0.983 0.692
F 0.710 0.684 0.985
F 0.246 0.751 0.253
F 0.749 0.751 0.245
F 0.010 0.497 0.501
F 0.990 0.023 0.300
F 0.266 0.318 0.028
F 0.704 0.296 0.012
F 0.781 0.175 0.472
F 0.498 0.475 0.207
F 0.227 0.212 0.490
Cs has 12 F at 2.92–3.37 Å; Zn has 6 F at 1.98–2.15 Å; Cu has 4 or 5 F at 1.88–2.21 Å.

The relaxation of Cs2ZnCuF6 on the coarser k-mesh, printed by the script:
step   energy/eV  volume/Å³  force/(eV/Å)  pressure/GPa  cycles
   1  -343.38312    488.443        0.1537         0.233       5
   2   -343.3588    478.738        0.1569         1.167      15
   3  -343.39514    487.806        0.0221        -0.013      21

VASP's OSZICAR for Cs2ZnCuF6, on the final 4×3×3 k-mesh:
       N       E                     dE             d eps       ncg     rms          rms(c)
DAV:   1    -0.343405756294E+03   -0.34341E+03   -0.29369E-05 10032   0.576E-02    0.667E-03
DAV:   2    -0.343405757042E+03   -0.74785E-06   -0.85402E-06 10512   0.322E-02    0.583E-03
DAV:   3    -0.343405757373E+03   -0.33086E-06   -0.28853E-06  9848   0.161E-02    0.557E-03
DAV:   4    -0.343405757538E+03   -0.16554E-06   -0.16800E-06  9512   0.163E-02    0.497E-03
DAV:   5    -0.343405757858E+03   -0.31928E-06   -0.71689E-07  9176   0.331E-02
   1 F= -.34340576E+03 E0= -.34340576E+03  d E =-.614127E-19  mag=     3.0000

CsZnCuF5, as DFT relaxed it:
P-1; a 6.471, b 6.594, c 7.170, α 63.8, β 64.1, γ 69.5
Cs 2i 0.101 0.126 0.631
Zn 1h 0.500 0.500 0.500
Zn 1c 0.000 0.500 0.000
Cu 1d 0.500 0.000 0.000
Cu 1e 0.500 0.500 0.000
F 2i 0.164 0.558 0.681
F 2i 0.397 0.447 0.302
F 2i 0.752 0.777 0.913
F 2i 0.797 0.307 0.009
F 2i 0.527 0.153 0.700
Cs has 9 F at 2.86–3.39 Å; Zn has 6 F at 1.97–2.09 Å; Cu has 4 F at 1.86–1.91 Å.

The relaxation of CsZnCuF5 on the coarser k-mesh, printed by the script:
step   energy/eV  volume/Å³  force/(eV/Å)  pressure/GPa  cycles
   1  -158.20212     241.96        0.2924         0.014      20
   2  -158.18956    237.137        0.2937         0.933      14
   3   -158.2142    241.616        0.0212          0.04      18
   4  -158.21431     242.18        0.0163        -0.035      15

VASP's OSZICAR for CsZnCuF5, on the final 4×4×4 k-mesh:
       N       E                     dE             d eps       ncg     rms          rms(c)
DAV:   1     0.256156075175E+04    0.25616E+04   -0.62001E+04 15616   0.287E+03
DAV:   2     0.631061703675E+03   -0.19305E+04   -0.17634E+04 18248   0.105E+03
DAV:   3    -0.589718854123E+02   -0.69003E+03   -0.64715E+03 18648   0.475E+02
DAV:   4    -0.198335316542E+03   -0.13936E+03   -0.13577E+03 20016   0.270E+02
DAV:   5    -0.209044324500E+03   -0.10709E+02   -0.10538E+02 22320   0.913E+01
DAV:   6    -0.209982434547E+03   -0.93811E+00   -0.93347E+00 22168   0.213E+01    0.241E+01
DAV:   7    -0.160563792915E+03    0.49419E+02   -0.34672E+01 19296   0.644E+01    0.300E+01
DAV:   8    -0.159341070880E+03    0.12227E+01   -0.82860E+00 23504   0.217E+01    0.230E+01
DAV:   9    -0.158215332845E+03    0.11257E+01   -0.43310E+00 24624   0.234E+01    0.115E+01
DAV:  10    -0.158205397350E+03    0.99355E-02   -0.11666E+00 24744   0.112E+01    0.676E+00
DAV:  11    -0.158204012370E+03    0.13850E-02   -0.22791E-01 19584   0.544E+00    0.147E+00
DAV:  12    -0.158210424723E+03   -0.64124E-02   -0.26713E-02 21736   0.289E+00    0.624E-01
DAV:  13    -0.158213337169E+03   -0.29124E-02   -0.14948E-02 22832   0.220E+00    0.293E-01
DAV:  14    -0.158213807084E+03   -0.46991E-03   -0.14162E-03 22312   0.292E-01    0.221E-01
DAV:  15    -0.158214152546E+03   -0.34546E-03   -0.20986E-04 22528   0.184E-01    0.130E-01
DAV:  16    -0.158214334080E+03   -0.18153E-03   -0.43618E-04 19336   0.186E-01    0.505E-02
DAV:  17    -0.158214331916E+03    0.21644E-05   -0.56488E-05 19736   0.865E-02    0.334E-02
DAV:  18    -0.158214322468E+03    0.94478E-05   -0.48294E-06 10776   0.451E-02    0.153E-02
DAV:  19    -0.158214316648E+03    0.58207E-05   -0.37772E-06  8968   0.371E-02    0.595E-03
DAV:  20    -0.158214315171E+03    0.14767E-05   -0.38459E-06  8336   0.302E-02
   1 F= -.15821432E+03 E0= -.15821432E+03  d E =-.744482E-19  mag=     2.0000

Cs7Cu6F19, as DFT relaxed it:
P21/c; a 11.371, b 6.199, c 15.715, α 90.0, β 98.0, γ 90.0
Cs 4e 0.947 0.509 0.654
Cs 4e 0.406 0.489 0.292
Cs 4e 0.843 0.495 0.936
Cs 2d 0.500 0.500 0.000
Cu 4e 0.328 0.496 0.512
Cu 4e 0.727 0.497 0.324
Cu 4e 0.770 0.007 0.656
F 4e 0.363 0.303 0.610
F 4e 0.725 0.776 0.576
F 4e 0.640 0.274 0.366
F 4e 0.289 0.788 0.930
F 2b 0.500 0.000 0.000
F 4e 0.617 0.497 0.191
F 4e 0.187 0.222 0.218
F 4e 0.814 0.297 0.257
F 4e 0.926 0.490 0.130
F 4e 0.167 0.502 0.541
Cs has 10 to 12 F at 2.94–3.49 Å; Cu has 4 or 5 F at 1.87–2.21 Å.

The relaxation of Cs7Cu6F19 on the coarser k-mesh, printed by the script:
step   energy/eV  volume/Å³  force/(eV/Å)  pressure/GPa  cycles
   1  -756.17869    1087.07        0.2537          0.05      23
   2  -756.19128    1108.95        0.2494        -0.658      19
   3  -756.30285   1092.636        0.1075         0.373      15
   4  -756.33884   1096.888        0.0314        -0.034      15

VASP's OSZICAR for Cs7Cu6F19, on the final 4×2×2 k-mesh:
       N       E                     dE             d eps       ncg     rms          rms(c)
DAV:   1     0.838942273501E+04    0.83894E+04   -0.25292E+05 16575   0.176E+03
DAV:   2     0.923840774782E+03   -0.74656E+04   -0.71251E+04 26145   0.750E+02
DAV:   3    -0.831009936009E+03   -0.17549E+04   -0.16991E+04 28380   0.312E+02
DAV:   4    -0.969768585360E+03   -0.13876E+03   -0.13626E+03 26565   0.137E+02
DAV:   5    -0.976121978328E+03   -0.63534E+01   -0.62831E+01 28065   0.245E+01
DAV:   6    -0.976462238147E+03   -0.34026E+00   -0.33858E+00 26550   0.622E+00    0.516E+01
DAV:   7    -0.767133262636E+03    0.20933E+03   -0.16915E+02 20550   0.481E+01    0.622E+01
DAV:   8    -0.764550333516E+03    0.25829E+01   -0.28588E+01 26505   0.164E+01    0.548E+01
DAV:   9    -0.758905726588E+03    0.56446E+01   -0.10515E+01 27045   0.144E+01    0.339E+01
DAV:  10    -0.756259607145E+03    0.26461E+01   -0.16651E+01 30045   0.174E+01    0.113E+01
DAV:  11    -0.756399150312E+03   -0.13954E+00   -0.26283E+00 22950   0.571E+00    0.471E+00
DAV:  12    -0.756348298354E+03    0.50852E-01   -0.52618E-01 25350   0.387E+00    0.233E+00
DAV:  13    -0.756365446764E+03   -0.17148E-01   -0.54092E-02 25725   0.127E+00    0.129E+00
DAV:  14    -0.756365298980E+03    0.14778E-03   -0.11732E-02 28125   0.757E-01    0.722E-01
DAV:  15    -0.756367690931E+03   -0.23920E-02   -0.92699E-03 28650   0.360E-01    0.398E-01
DAV:  16    -0.756369028285E+03   -0.13374E-02   -0.14952E-03 21735   0.220E-01    0.238E-01
DAV:  17    -0.756368940224E+03    0.88062E-04   -0.11626E-03 26460   0.172E-01    0.145E-01
DAV:  18    -0.756368884916E+03    0.55307E-04   -0.19888E-04 21615   0.740E-02    0.839E-02
DAV:  19    -0.756368957078E+03   -0.72161E-04   -0.10722E-04 18510   0.550E-02    0.467E-02
DAV:  20    -0.756368994195E+03   -0.37117E-04   -0.26096E-05 13350   0.302E-02    0.320E-02
DAV:  21    -0.756369001509E+03   -0.73143E-05   -0.15804E-05 11700   0.306E-02
   1 F= -.75636900E+03 E0= -.75636900E+03  d E =-.197256E-18  mag=    12.0000

Cs2CuF4, as DFT relaxed it:
Cmce; a 13.938, b 6.158, c 6.155, α 90.0, β 90.0, γ 90.0
Cs 8d 0.354 0.000 0.000
Cu 4a 0.500 0.500 0.000
F 8d 0.138 0.000 0.000
F 8f 0.500 0.281 0.781
Cs has 9 F at 2.99–3.08 Å; Cu has 4 F at 1.91–1.92 Å.

The relaxation of Cs2CuF4 on the coarser k-mesh, printed by the script:
step   energy/eV  volume/Å³  force/(eV/Å)  pressure/GPa  cycles
   1  -184.82284    260.435        0.2357        -0.097      21
   2  -184.82968    265.678        0.2264        -0.807      18
   3  -184.85364    264.188        0.0891         0.214      13
   4  -184.85559    264.144        0.0123        -0.042      13

VASP's OSZICAR for Cs2CuF4, on the final 4×4×4 k-mesh:
       N       E                     dE             d eps       ncg     rms          rms(c)
DAV:   1     0.174227159561E+04    0.17423E+04   -0.54057E+04  6648   0.170E+03
DAV:   2     0.135506272562E+03   -0.16068E+04   -0.15362E+04 10140   0.675E+02
DAV:   3    -0.213041179724E+03   -0.34855E+03   -0.34020E+03 10376   0.314E+02
DAV:   4    -0.231819349079E+03   -0.18778E+02   -0.18498E+02 10152   0.101E+02
DAV:   5    -0.232526352914E+03   -0.70700E+00   -0.70176E+00 10488   0.170E+01
DAV:   6    -0.232560800610E+03   -0.34448E-01   -0.34323E-01 10272   0.388E+00    0.229E+01
DAV:   7    -0.187735645428E+03    0.44825E+02   -0.30685E+01  7800   0.403E+01    0.269E+01
DAV:   8    -0.186239149727E+03    0.14965E+01   -0.72417E+00 10176   0.192E+01    0.217E+01
DAV:   9    -0.184993141467E+03    0.12460E+01   -0.37760E+00 11056   0.164E+01    0.115E+01
DAV:  10    -0.184997382376E+03   -0.42409E-02   -0.39419E+00 11472   0.154E+01    0.451E+00
DAV:  11    -0.184847504419E+03    0.14988E+00   -0.10263E+00 10776   0.104E+01    0.156E+00
DAV:  12    -0.184846600936E+03    0.90348E-03   -0.11146E-01 10240   0.260E+00    0.698E-01
DAV:  13    -0.184847849361E+03   -0.12484E-02   -0.73046E-03 10072   0.691E-01    0.492E-01
DAV:  14    -0.184849529283E+03   -0.16799E-02   -0.45330E-03  9656   0.641E-01    0.211E-01
DAV:  15    -0.184849803592E+03   -0.27431E-03   -0.65634E-04 10920   0.183E-01    0.112E-01
DAV:  16    -0.184849808696E+03   -0.51042E-05   -0.25545E-04  9440   0.155E-01    0.668E-02
DAV:  17    -0.184849797605E+03    0.11091E-04   -0.66569E-05  9360   0.652E-02    0.186E-02
DAV:  18    -0.184849790983E+03    0.66217E-05   -0.81540E-06  6064   0.348E-02    0.109E-02
DAV:  19    -0.184849787915E+03    0.30686E-05   -0.32388E-06  4592   0.160E-02
   1 F= -.18484979E+03 E0= -.18484979E+03  d E =-.272287E-11  mag=     2.0000

The lowest states of the two searches for CsZnCuF5, in the potential:
group  atoms  Å³/atom  meV/atom
P-1       16    15.19       0.0
P-1       16    15.19       0.0
P-1       64    15.18       0.5
P-1       48    15.18       0.6
P21/c     32    15.16       1.3
P21/c     32    15.15       1.3
P1        64    15.19       2.0
P1        48    15.24       2.3
P1        64    15.31       3.3
P21       64    15.31       3.3
P1        32    15.28       3.6
P1        32    15.23       3.7

The lowest of them:
P-1; a 6.425, b 6.693, c 7.192, α 63.2, β 63.9, γ 69.1
Cs 2i 0.101 0.131 0.627
Zn 1h 0.500 0.500 0.500
Zn 1c 0.000 0.500 0.000
Cu 1d 0.500 0.000 0.000
Cu 1e 0.500 0.500 0.000
F 2i 0.162 0.556 0.682
F 2i 0.395 0.453 0.302
F 2i 0.739 0.768 0.916
F 2i 0.799 0.304 0.014
F 2i 0.527 0.154 0.700
Cs has 10 F at 2.86–3.42 Å; Zn has 6 F at 1.96–2.10 Å; Cu has 4 F at 1.86–1.92 Å.

The lowest states of the two searches for Cs2ZnCuF6, in the potential:
group  atoms  Å³/atom  meV/atom
P1        30    16.28       0.0
P1        30    16.28       0.0
P1        20    15.79       1.1
P1        20    15.79       1.1
C2/m      20    15.97       1.4
C2/m      20    15.98       1.4
P1        20    16.03       2.4
C2/m      20    16.02       2.6
C2/m      20    16.01       2.6
P1        30    16.34       3.1
Cmc21     20    16.13       3.1
C2        20    15.98       3.4

The lowest of them:
P1; a 6.177, b 8.259, c 10.304, α 68.3, β 89.3, γ 89.0
Cs 0.005 0.003 0.997
Cs 0.997 0.568 0.787
Cs 0.504 0.927 0.710
Cs 0.507 0.494 0.503
Cs 0.491 0.069 0.290
Cs 0.994 0.429 0.214
Zn 0.486 0.498 0.004
Zn 0.500 0.744 0.123
Zn 0.992 0.752 0.378
Cu 0.991 0.998 0.497
Cu 0.017 0.245 0.614
Cu 0.505 0.253 0.886
F 0.801 0.261 0.737
F 0.296 0.232 0.763
F 0.508 0.001 0.001
F 0.495 0.511 0.802
F 0.770 0.788 0.510
F 0.199 0.816 0.516
F 0.283 0.699 0.988
F 0.006 0.982 0.691
F 0.708 0.684 0.985
F 0.250 0.753 0.252
F 0.752 0.749 0.245
F 0.011 0.497 0.498
F 0.991 0.022 0.301
F 0.267 0.318 0.028
F 0.701 0.298 0.012
F 0.781 0.176 0.473
F 0.498 0.476 0.205
F 0.223 0.210 0.489
Cs has 12 F at 2.92–3.44 Å; Zn has 6 F at 1.98–2.14 Å; Cu has 4 or 6 F at 1.87–2.26 Å.

The lowest states of the two searches for Cs2Zn2Cu2F9, in the potential:
group  atoms  Å³/atom  meV/atom
P-1       30    16.31       0.0
P1        15    16.30       0.5
P1        15    16.31       0.5
Cc        30    16.38       2.4
P-1       30    16.51       3.4
P-1       30    16.52       3.4
P-1       30    16.61       3.5
P1        30    16.33       3.6
P1        30    16.23       3.9
P1        30    16.37       4.3
P1        30    16.26       5.4
P1        30    16.21       5.9

The lowest of them:
P-1; a 6.717, b 7.285, c 11.505, α 97.4, β 98.0, γ 116.0
Cs 2i 0.636 0.822 0.951
Cs 2i 0.355 0.670 0.538
Zn 2i 0.041 0.269 0.253
Zn 1c 0.000 0.500 0.000
Zn 1b 0.000 0.000 0.500
Cu 2i 0.988 0.748 0.247
Cu 2i 0.503 0.259 0.747
F 2i 0.190 0.930 0.393
F 2i 0.057 0.733 0.915
F 2i 0.731 0.776 0.376
F 2i 0.276 0.729 0.133
F 2i 0.024 0.490 0.697
F 2i 0.363 0.404 0.276
F 2i 0.979 0.976 0.188
F 2i 0.994 0.214 0.410
F 2i 0.197 0.425 0.906
Cs has 9 or 10 F at 2.90–3.39 Å; Zn has 5 or 6 F at 1.90–2.10 Å; Cu has 2 or 4 F at 1.85–1.92 Å.

The lowest states of the two searches for Cs2Zn2CuF8, in the potential:
group  atoms  Å³/atom  meV/atom
C2/m      13    15.53       0.0
C2/c      26    15.41       1.4
Pc        52    16.22      17.8
P1        52    16.27      17.8
P-1       52    16.20      18.0
P1        52    16.19      18.2
P1        52    16.28      18.4
P1        52    16.17      19.1
P2/m      13    15.81      21.7
P-1       26    17.40      22.3
C2/c      26    16.59      22.8
P1        26    17.69      24.3

The lowest of them:
C2/m; a 16.310, b 6.247, c 4.083, α 90.0, β 103.9, γ 90.0
Cs 4i 0.867 0.500 0.094
Zn 4i 0.671 0.500 0.413
Cu 2c 0.000 0.000 0.500
F 8j 0.933 0.797 0.653
F 4f 0.750 0.750 0.500
F 4i 0.666 0.500 0.916
Cs has 11 F at 2.93–3.22 Å; Zn has 6 F at 2.00–2.08 Å; Cu has 4 F at 1.88 Å.

The lowest states of the two searches for Cs4ZnCu2F10, in the potential:
group  atoms  Å³/atom  meV/atom
P-1       34    17.79       0.0
P1        34    17.87       0.1
P1        34    17.87       0.1
P1        17    17.79       0.5
P1        17    17.79       0.5
P1        34    17.84       1.1
P1        34    17.86       1.4
P1        34    17.84       1.9
C2/c      34    17.94       1.9
C2/c      34    17.95       1.9
C2        17    17.91       4.0
P1        17    17.80       4.6

The lowest of them:
P-1; a 7.702, b 8.291, c 10.081, α 102.2, β 94.1, γ 104.2
Cs 2i 0.347 0.411 0.128
Cs 2i 0.385 0.019 0.797
Cs 2i 0.157 0.085 0.376
Cs 2i 0.889 0.509 0.302
Zn 2i 0.641 0.245 0.557
Cu 2i 0.862 0.259 0.943
Cu 1a 0.000 0.000 0.000
Cu 1h 0.500 0.500 0.500
F 2i 0.661 0.303 0.022
F 2i 0.069 0.201 0.875
F 2i 0.762 0.000 0.920
F 2i 0.746 0.252 0.743
F 1c 0.000 0.500 0.000
F 2i 0.423 0.311 0.629
F 2i 0.985 0.186 0.139
F 2i 0.151 0.795 0.530
F 2i 0.262 0.483 0.416
F 1f 0.500 0.000 0.500
F 2i 0.473 0.699 0.626
Cs has 10 or 11 F at 2.93–3.50 Å; Zn has 6 F at 1.94–2.17 Å; Cu has 4 to 6 F at 1.87–2.24 Å.

The lowest states of the two searches for CsCuF3, in the potential:
group  atoms  Å³/atom  meV/atom
C2/c      30    15.99       0.0
P-1       20    16.22       2.0
P-1       20    16.22       2.0
C2/c      30    16.48       2.5
P-1       30    16.47       2.5
C2221     20    16.33       3.0
C2221     20    16.34       3.0
C2        30    16.10       3.1
P1        30    16.43       4.7
P21/c     30    16.55       4.7
P21/c     30    16.55       4.7
P-1       30    16.12       4.9

The lowest of them:
P-1; a 6.024, b 6.031, c 14.846, α 90.8, β 90.7, γ 117.2
Cs 2i 0.838 0.647 0.408
Cs 2i 0.148 0.340 0.908
Cs 2i 0.475 0.027 0.750
Cu 2i 0.184 0.304 0.344
Cu 2i 0.805 0.686 0.844
Cu 1d 0.500 0.000 0.000
Cu 1f 0.500 0.000 0.500
F 2i 0.102 0.817 0.912
F 2i 0.654 0.842 0.922
F 2i 0.630 0.287 0.930
F 2i 0.787 0.129 0.430
F 2i 0.316 0.600 0.412
F 2i 0.342 0.153 0.422
F 2i 0.480 0.447 0.232
F 2i 0.053 0.444 0.250
F 2i 0.051 0.019 0.268
Cs has 12 F at 2.92–3.21 Å; Cu has 4 F at 1.86–1.98 Å.

The lowest states of the two searches for CsZnF3, in the potential:
group    atoms  Å³/atom  meV/atom
R-3m        15    16.15       0.0
R-3m        15    16.15       0.0
R-3m        20    15.69       1.7
R-3m        20    15.69       1.7
P63/mmc     20    15.74       5.0
P63/mmc     20    15.74       5.0
R-3m        25    16.66      10.7
R-3m        25    16.66      10.7
C2/c        20    18.31      26.3
C2/c        20    18.31      26.3
P63/mmc     10    17.53      26.9
P63/mmc     10    17.53      26.9

The lowest of them:
R-3m; a 6.128, b 6.128, c 22.351, α 90.0, β 90.0, γ 120.0
Cs 3a 0.000 0.000 0.000
Cs 6c 0.000 0.000 0.787
Zn 3b 0.667 0.333 0.833
Zn 6c 0.667 0.333 0.956
F 9e 0.500 0.500 0.000
F 18h 0.523 0.477 0.774
Cs has 12 F at 3.06–3.22 Å; Zn has 6 F at 2.02–2.07 Å.

The lowest states of the two searches for CsZn2F5, in the potential:
group  atoms  Å³/atom  meV/atom
Pnma      32    15.22       0.0
P-1       16    15.17       2.5
P-1       16    15.17       2.5
P21/c     32    15.33       5.2
Pm        64    15.31       6.8
C2/c      32    15.14       9.4
Pm        32    15.40      12.8
P1        64    15.33      14.0
R3c       32    15.50      14.3
P3        48    15.56      16.0
P1        32    15.46      16.0
Pna21     32    15.83      17.9

The lowest of them:
Pnma; a 7.397, b 6.387, c 10.306, α 90.0, β 90.0, γ 90.0
Cs 4c 0.009 0.750 0.129
Zn 4c 0.267 0.250 0.244
Zn 4b 0.000 0.000 0.500
F 4c 0.015 0.250 0.168
F 4c 0.844 0.750 0.583
F 4c 0.374 0.250 0.926
F 8d 0.336 0.000 0.152
Cs has 10 F at 2.89–3.30 Å; Zn has 5 or 6 F at 1.92–2.15 Å.

The lowest states of the two searches for CsCuF2, in the potential:
group   atoms  Å³/atom  meV/atom
P4/mbm      8    21.01       0.0
P4/mbm      8    21.01       0.0
I4/mcm     16    21.02       0.0
I4/mcm      8    21.01       0.1
I4/mcm      8    21.00       0.1
Pbam       16    21.62       4.7
Pbam       16    21.62       4.7
P2/m       12    21.46       5.3
P2/m       12    21.45       5.3
P4/mmm      4    23.19       8.7
P4/mmm      4    23.18       8.7
P2/m       16    21.81       8.8

The lowest of them:
P4/mbm; a 6.607, b 6.607, c 3.850, α 90.0, β 90.0, γ 90.0
Cs 2a 0.000 0.000 0.000
Cu 2c 0.500 0.000 0.500
F 4h 0.693 0.193 0.500
Cs has 8 F at 3.07 Å; Cu has 2 F at 1.81 Å.

The lowest states of the two searches for ZnCuF3, in the potential:
group  atoms  Å³/atom  meV/atom
Pnma      20    11.85       0.0
Pnma      20    11.85       0.0
P-1       20    11.63      11.2
P21/c     40    11.64      11.6
P21/c     20    13.37      20.2
C2/m      10    13.84      21.7
C2/m      10    13.85      21.7
Cm        20    11.80      21.9
P-1       20    12.40      23.2
P-1       10    12.90      23.3
P-1       10    12.91      23.3
P-1       10    12.32      23.9

The lowest of them:
Pnma; a 16.139, b 3.112, c 4.721, α 90.0, β 90.0, γ 90.0
Zn 4c 0.179 0.250 0.207
Cu 4c 0.470 0.250 0.286
F 4c 0.226 0.750 0.426
F 4c 0.367 0.250 0.471
F 4c 0.572 0.250 0.086
Zn has 6 F at 1.99–2.05 Å; Cu has 2 F at 1.88–1.89 Å.

The lowest states of the two searches for CuF, in the potential:
group  atoms  Å³/atom  meV/atom
P1        64    11.82       0.0
P1        64    11.94       3.0
P1        64    11.76       5.1
P1        32    11.62      12.2
P1        64    11.93      12.3
P1        64    11.55      12.3
P1        16    12.71      12.6
P-1       32    12.39      13.5
P1        16    11.82      14.9
P1        48    12.70      15.6
P1        64    12.31      16.5
P1        48    12.78      17.1

The lowest of them:
P1; a 4.950, b 6.210, c 25.029, α 87.1, β 85.3, γ 81.0
Cu 0.266 0.987 0.851
Cu 0.892 0.741 0.753
Cu 0.734 0.722 0.940
Cu 0.328 0.960 0.721
Cu 0.424 0.982 0.528
Cu 0.409 0.220 0.444
Cu 0.971 0.769 0.622
Cu 0.789 0.191 0.501
Cu 0.794 0.972 0.404
Cu 0.393 0.009 0.282
Cu 0.525 0.285 0.343
Cu 0.894 0.973 0.301
Cu 0.170 0.346 0.219
Cu 0.196 0.457 0.029
Cu 0.651 0.300 0.247
Cu 0.665 0.198 0.118
Cu 0.266 0.487 0.851
Cu 0.894 0.241 0.753
Cu 0.734 0.222 0.940
Cu 0.330 0.462 0.721
Cu 0.423 0.489 0.521
Cu 0.412 0.763 0.438
Cu 0.974 0.272 0.623
Cu 0.789 0.702 0.497
Cu 0.766 0.445 0.418
Cu 0.286 0.620 0.282
Cu 0.614 0.702 0.345
Cu 0.987 0.351 0.312
Cu 0.142 0.893 0.211
Cu 0.198 0.957 0.029
Cu 0.773 0.675 0.253
Cu 0.665 0.698 0.118
F 0.893 0.461 0.085
F 0.048 0.730 0.818
F 0.500 0.953 0.975
F 0.499 0.970 0.785
F 0.183 0.952 0.655
F 0.972 0.989 0.907
F 0.734 0.759 0.687
F 0.798 0.094 0.581
F 0.895 0.177 0.180
F 0.991 0.702 0.995
F 0.063 0.924 0.477
F 0.138 0.252 0.385
F 0.484 0.743 0.883
F 0.398 0.217 0.065
F 0.253 0.742 0.565
F 0.441 0.415 0.160
F 0.900 0.965 0.085
F 0.048 0.231 0.818
F 0.500 0.453 0.975
F 0.501 0.471 0.785
F 0.183 0.454 0.656
F 0.972 0.489 0.907
F 0.736 0.260 0.687
F 0.793 0.597 0.579
F 0.906 0.668 0.176
F 0.992 0.201 0.995
F 0.063 0.422 0.478
F 0.146 0.770 0.380
F 0.484 0.242 0.883
F 0.398 0.714 0.066
F 0.257 0.252 0.565
F 0.444 0.925 0.156
Cu has 1 to 6 F at 1.86–3.65 Å; Cu–Cu contacts of 2.38–2.51 Å.
